# Excerpts of the magnetic runs: CaSm5Po4P3 (part 2 of 2)

These runs are our DFT code's, and start from VASP's structure. Unless another functional is named they are based on r²SCAN, with a Hubbard U where the polymorph has one.

The nominal charges in CaSm5Po4P3 are Ca +2, Sm +3, Po -2 and P -3.

Classical Monte Carlo on the fitted couplings, without anisotropy, polymorph S35. Those that aren't determined keep the damped fit's own values. The order parameter m is the root of the spins' share in their strongest wavevector, and the other columns are the largest cell's. χ is from the net moment's mean square with nothing subtracted, so in a cell with a net moment it grows with the cell
T (K)  m, 640 spins  m, 1200 spins  m, 3200 spins  C (k_B a spin)  χ (μB/T a spin)  net moment / saturation  wavevector
5.96   0.614         0.635          0.640          0.92            32.5             0.097                    0 0 0
7.91   0.552         0.604          0.621          0.96            21.5             0.091                    0 0 0
10     0.590         0.553          0.594          1.02            14.6             0.084                    0 0 0
13     0.525         0.515          0.565          1.13            9.03             0.075                    0 0 0
17.2   0.476         0.488          0.463          1.22            3.88             0.057                    0 0 0
21.3   0.422         0.385          0.365          1.31            1.52             0.039                    0 0 0
28.2   0.282         0.227          0.164          1.07            0.161            0.014                    0 0 0
37.5   0.220         0.168          0.110          0.39            0.0826           0.011                    0.062 0 0

Peaks in that Monte Carlo, polymorph S35
spins  peak of m's variance (K)  maximum of smoothed C (K)  its height (k_B a spin)
640    6.5                       24.5                       1.31
1200   14.06                     19.8                       1.35
3200   19.44                     19.8                       1.49
peak of m's variance for 8 sets of couplings drawn from the fit's errors, each cooled through half as many temperatures, 640 spins (K): 7.46, 26.82, 25.77, 19.17, 26.58, 3.19, 27.39, 23.19
their standard deviation (K): 9.47
m at the lowest temperature (1.67 K), from the smallest cell to the largest: 0.637, 0.687, 0.697
the largest cell's strongest wavevector at the 38 temperatures below the peak: 0 0 0 at 38
its highest m there: 0.697, too low to establish an order with one wavevector

The lowest order after its own relaxation in r²SCAN+U+D4, polymorph S35. A supercell has its own k-mesh, so this energy doesn't compare with the primitive cell's
state         atoms  volume (Å³ an atom)  space group  E (eV)         gap (eV)  moments (μB)
lowest order  52     32.611               P1           -452108.89652  0.0       Sm |m| 5.13 to 5.86 Po |m| 0.00 to 0.16

The calculations on polymorph S35 stopped here
The hybrid's relaxation didn't end.

Starting structure, polymorph S46, as r²SCAN+rVV10 relaxed it
atoms  volume (Å³ an atom)
26     31.354

Our DFT code, linear response in r²SCAN+U, polymorph S46, in a first state, with U in = Sm 4.0 eV, cell repeated 2×1×1
Crystal: 52 atoms, lattice volume = 1630.410 Å³
The response gave no U.

Mean energy of the shell's filled levels (eV), polymorph S46, and the U at which r²SCAN+U meets HSE06: U in + (HSE06 − at U in) / (at U in + 1 − at U in)
element  measured from                       HSE06   at U in  at U in + 1  U (eV)
Sm       the mean of the filled Po p levels  -2.199  -1.957   -2.74        4.31

Our DFT code, linear response in r²SCAN+U, polymorph S46, in the lowest state of the search below, with U in = Sm 4.31 eV, cell repeated 2×1×1
Crystal: 52 atoms, lattice volume = 1630.410 Å³
The response gave no U.

Mean energy of the shell's filled levels (eV), polymorph S46, and the U at which r²SCAN+U meets HSE06: U in + (HSE06 − at U in) / (at U in + 1 − at U in)
element  measured from                       HSE06   at U in  at U in + 1  U (eV)
Sm       the mean of the filled Po p levels  -2.198  -2.185   -3.016       4.33

U by element, polymorph S46. The U used comes from the state before the last search, as the mean over that element's sites, and the last column is how far it moves when recalculated in that search's lowest state
element  U used (eV)  from              change (eV)
Sm       4.31         matched to HSE06  0.02

Occupation-matrix control in r²SCAN+U, polymorph S46, Sm with 5 electrons: 37 of 37 starts converged (its two orbital bases give 37 distinct high-spin fillings), and the lowest 10 are listed.
  
start                                          above lowest (eV an ion)  gap (eV)  moments (μB)
↑ z3 xz2 z(x2-y2) xyz y(3x2-y2), ↓ none        0.0000                    0.00      P |m| 0.03 to 0.11 Sm |m| 5.08 to 5.48 Po |m| 0.00 to 0.11
↑ xz2 yz2 z(x2-y2) xyz y(3x2-y2), ↓ none       0.0021                    0.00      P |m| 0.08 to 0.13 Sm |m| 5.07 to 5.47 Po |m| 0.01 to 0.11
↑ xz2 yz2 z(x2-y2) xyz x(x2-3y2), ↓ none       0.0021                    0.00      P |m| 0.08 to 0.13 Sm |m| 5.07 to 5.47 Po |m| 0.01 to 0.11
↑ x3 x(y2-z2) y(z2-x2) z(x2-y2) xyz, ↓ none    0.0024                    0.00      P |m| 0.08 to 0.13 Sm |m| 5.07 to 5.47 Po |m| 0.02 to 0.11
↑ y3 x(y2-z2) y(z2-x2) z(x2-y2) xyz, ↓ none    0.0028                    0.00      P |m| 0.08 to 0.13 Sm |m| 5.07 to 5.47
↑ z3 xz2 z(x2-y2) x(x2-3y2) y(3x2-y2), ↓ none  0.0028                    0.00      P |m| 0.08 to 0.13 Sm |m| 5.07 to 5.47 Po |m| 0.02 to 0.11
↑ x3 y3 z3 x(y2-z2) y(z2-x2), ↓ none           0.0028                    0.00      P |m| 0.08 to 0.13 Sm |m| 5.07 to 5.47
↑ x3 y3 x(y2-z2) z(x2-y2) xyz, ↓ none          0.0030                    0.00      P |m| 0.08 to 0.13 Sm |m| 5.07 to 5.48 Po |m| 0.02 to 0.12
↑ x3 y3 y(z2-x2) z(x2-y2) xyz, ↓ none          0.0032                    0.00      P |m| 0.07 to 0.13 Sm |m| 5.07 to 5.48
↑ z3 yz2 xyz x(x2-3y2) y(3x2-y2), ↓ none       0.0032                    0.00      P |m| 0.07 to 0.13 Sm |m| 5.07 to 5.47

The routes to the ground state at that U, polymorph S46. Each is named for its start, which the run is free to leave. The fillings tried have the nominal charge's count of electrons, or one within an electron of it. Where none of them beat the state that the search began with, an element's lowest filling is that state's
route                          E (eV)         gap (eV)  moments (μB)
lowest of all                  -226045.60601  0.0       P -0.07,-0.08,-0.03,-0.09,-0.09,-0.11 Sm |m| 5.08 to 5.48 Po -0.00,-0.08,-0.11,-0.09,-0.05,-0.01,-0.03,-0.08
each element's lowest filling  -226045.57651  0.0       P -0.07,-0.09,-0.13,-0.09,-0.09,-0.13 Sm |m| 5.07 to 5.48
Our code's search              -226040.66271  0.0       Sm |m| 1.00 to 5.50 Po +0.04,+0.03,-0.10,-0.09,+0.05,+0.02,+0.01,-0.10
U-ramping                      not converged            none

Unlike fillings after relaxation of the cell and atoms in r²SCAN+U+D4, polymorph S46. The spin orders are calculated on filling 1
state      atoms  volume (Å³ an atom)  space group  E (eV)         gap (eV)  moments (μB)
filling 1  26     31.651               P1           -226053.63702  0.0       P -0.07,-0.09,-0.14,-0.09,-0.09,-0.14 Sm |m| 5.10 to 5.93
filling 2  26     31.636               P1           -226053.6128   0.0       P -0.07,-0.09,-0.14,-0.09,-0.09,-0.14 Sm |m| 5.09 to 5.93
filling 3  26     31.97                P1           -226044.9668   0.0       P -0.06,-0.09,-0.11,-0.07,-0.10,-0.14 Sm |m| 0.98 to 5.81

The same in HSE06+D4, polymorph S46
state      E (eV)         gap (eV)  moments (μB)
filling 2  -225848.44648  0.0       P -0.07,-0.09,-0.11,-0.08,-0.09,-0.12 Sm |m| 5.08 to 5.93 Po -0.08,-0.07,+0.01,-0.07,-0.08,+0.02,+0.22,+0.08

The primitive cell to which the supercells and wavevectors below refer, and its spins, polymorph S46
a =   4.3253  -0.0010   0.0106  (Å; length 4.325)
b =   0.0196   7.3445  -0.1762  (Å; length 7.347)
c =   0.0689  -0.5788  25.9187  (Å; length 25.925)
element  fractional position   moment (μB)
Sm       0.0092 0.8588 0.4755  +5.93
Sm       0.0046 0.9327 0.7770  +5.71
Sm       0.9994 0.6329 0.9468  +5.11
Sm       0.4920 0.5096 0.1880  +5.10
Sm       0.0081 0.8991 0.6437  +5.40
Sm       0.4878 0.2260 0.3523  +5.92
Sm       0.5027 0.4324 0.7773  +5.78
Sm       0.4981 0.1326 0.9468  +5.10
Sm       0.9901 0.0127 0.1893  +5.13
Sm       0.5154 0.4012 0.6432  +5.37


The order that is called the lowest from here on, polymorph S46
ddudddduuuuduuuududu in 110/020/001
By total energy a primitive cell, a run in another supercell lies below it, because the two supercells' parallel starts differ by more than its lead over that run. That can come from their k-meshes, or from a parallel start trapped in a higher state, which would flatter its supercell's orders, so this order may not be the lowest.

Orders of polymorph S46 that are left out of that ranking and of the fit
supercell    spins                 above parallel (meV a primitive cell)  why
100/011/002  duududddduuduuduuuud  -42.285                                It lies far off the others' fit, as when an f shell's orbitals turn.


Classical Monte Carlo on the fitted couplings, without anisotropy, polymorph S46. Those that aren't determined keep the damped fit's own values. The order parameter m is the root of the spins' share in their strongest wavevector, and the other columns are the largest cell's. χ is from the net moment's mean square with nothing subtracted, so in a cell with a net moment it grows with the cell
T (K)  m, 640 spins  m, 1200 spins  m, 3200 spins  C (k_B a spin)  χ (μB/T a spin)  net moment / saturation  wavevector
2      0.658         0.660          0.717          0.92            456              0.207                    0 0 0
2.5    0.700         0.675          0.715          0.93            347              0.202                    0 0 0
3.32   0.646         0.594          0.689          1.00            226              0.188                    0 0 0
4.4    0.656         0.685          0.566          0.94            88.2             0.133                    0 0 0
5.44   0.636         0.556          0.575          1.03            35.4             0.092                    0 0 0.5
7.22   0.569         0.601          0.573          1.11            18.6             0.076                    0 0 0.5
9.59   0.550         0.526          0.570          1.28            40.9             0.135                    0 0 0
11.8   0.525         0.525          0.494          1.25            10.1             0.071                    0 0 0.5
15.7   0.494         0.448          0.468          1.08            2.94             0.043                    0 0 0.5
20     0.411         0.406          0.357          1.03            1.8              0.038                    0 0 0.5
25.8   0.272         0.230          0.159          0.93            0.452            0.022                    0 0 0
34.2   0.217         0.164          0.108          0.39            0.173            0.015                    0 0.1 0

Peaks in that Monte Carlo, polymorph S46
spins  peak of m's variance (K)  maximum of smoothed C (K)  its height (k_B a spin)
640    5.86                      7.75                       1.16
1200   3.56                      12.7                       1.21
3200   6.44                      11.8                       1.27
peak of m's variance for 8 sets of couplings drawn from the fit's errors, each cooled through half as many temperatures, 640 spins (K): 9.24, 7.85, 8.18, 8.45, 3.01, 8.17, 11.62, 9.58
their standard deviation (K): 2.44
m at the lowest temperature (1.15 K), from the smallest cell to the largest: 0.701, 0.706, 0.736
the largest cell's strongest wavevector at the 27 temperatures below the peak: 0 0 0 at 23; 0 0 0.5 at 4
its highest m there: 0.740
m stays large well above the peak of its variance, so that peak may lie below the temperature at which the order is lost

The lowest order after its own relaxation in r²SCAN+U+D4, polymorph S46. A supercell has its own k-mesh, so this energy doesn't compare with the primitive cell's
state         atoms  volume (Å³ an atom)  space group  E (eV)         gap (eV)  moments (μB)
lowest order  52     31.697               P1           -452107.28926  0.0       Sm |m| 5.12 to 5.94 Po |m| 0.00 to 0.13

The calculations on polymorph S46 stopped here
The hybrid's relaxation didn't end.

Starting structure, polymorph S58, as r²SCAN+rVV10 relaxed it
atoms  volume (Å³ an atom)
26     31.224

Our DFT code, linear response in r²SCAN+U, polymorph S58, in a first state, with U in = Sm 4.0 eV, cell repeated 2×1×1
Crystal: 52 atoms, lattice volume = 1623.663 Å³
The response gave no U.

Mean energy of the shell's filled levels (eV), polymorph S58, and the U at which r²SCAN+U meets HSE06: U in + (HSE06 − at U in) / (at U in + 1 − at U in)
element  measured from                       HSE06   at U in  at U in + 1  U (eV)
Sm       the mean of the filled Po p levels  -2.278  -2.06    -2.886       4.26

Our DFT code, linear response in r²SCAN+U, polymorph S58, in the lowest state of the search below, with U in = Sm 4.26 eV, cell repeated 2×1×1
Crystal: 52 atoms, lattice volume = 1623.663 Å³
The response gave no U.

Mean energy of the shell's filled levels (eV), polymorph S58, and the U at which r²SCAN+U meets HSE06: U in + (HSE06 − at U in) / (at U in + 1 − at U in)
element  measured from                       HSE06   at U in  at U in + 1  U (eV)
Sm       the mean of the filled Po p levels  -2.255  -2.23    -3.067       4.29

U by element, polymorph S58. The U used comes from the state before the last search, as the mean over that element's sites, and the last column is how far it moves when recalculated in that search's lowest state
element  U used (eV)  from              change (eV)
Sm       4.26         matched to HSE06  0.03

Occupation-matrix control in r²SCAN+U, polymorph S58, Sm with 5 electrons: 37 of 37 starts converged (its two orbital bases give 37 distinct high-spin fillings), and the lowest 10 are listed.
  
start                                          above lowest (eV an ion)  gap (eV)  moments (μB)
↑ x3 y3 z3 x(y2-z2) xyz, ↓ none                0.0000                    0.00      P |m| 0.04 to 0.11 Sm |m| 5.08 to 5.48 Po |m| 0.01 to 0.11
↑ x3 y3 z3 y(z2-x2) xyz, ↓ none                0.0015                    0.00      P |m| 0.03 to 0.11 Sm |m| 5.08 to 5.48 Po |m| 0.01 to 0.11
↑ x3 y3 z3 x(y2-z2) z(x2-y2), ↓ none           0.0026                    0.00      P |m| 0.07 to 0.14 Sm |m| 5.08 to 5.45 Po |m| 0.01 to 0.10
↑ y3 x(y2-z2) y(z2-x2) z(x2-y2) xyz, ↓ none    0.0028                    0.00      P |m| 0.07 to 0.13 Sm |m| 5.08 to 5.46
↑ z3 yz2 z(x2-y2) x(x2-3y2) y(3x2-y2), ↓ none  0.0030                    0.00      P |m| 0.07 to 0.14 Sm |m| 5.08 to 5.46 Po |m| 0.01 to 0.11
↑ x3 x(y2-z2) y(z2-x2) z(x2-y2) xyz, ↓ none    0.0034                    0.00      P |m| 0.07 to 0.13 Sm |m| 5.08 to 5.46
↑ xz2 yz2 z(x2-y2) xyz y(3x2-y2), ↓ none       0.0034                    0.00      P |m| 0.07 to 0.13 Sm |m| 5.08 to 5.45
↑ x3 y3 x(y2-z2) z(x2-y2) xyz, ↓ none          0.0034                    0.00      P |m| 0.06 to 0.13 Sm |m| 5.08 to 5.45
↑ z3 xz2 yz2 z(x2-y2) y(3x2-y2), ↓ none        0.0034                    0.00      P |m| 0.06 to 0.14 Sm |m| 5.08 to 5.45
↑ xz2 yz2 z(x2-y2) xyz x(x2-3y2), ↓ none       0.0035                    0.00      P |m| 0.07 to 0.13 Sm |m| 5.07 to 5.45

The routes to the ground state at that U, polymorph S58. Each is named for its start, which the run is free to leave. The fillings tried have the nominal charge's count of electrons, or one within an electron of it. Where none of them beat the state that the search began with, an element's lowest filling is that state's
route                          E (eV)         gap (eV)  moments (μB)
lowest of all                  -226045.91505  0.0       P -0.08,-0.09,-0.04,-0.07,-0.09,-0.11 Sm |m| 5.08 to 5.48 Po -0.06,+0.02,-0.10,-0.09,-0.01,-0.07,-0.01,-0.11
each element's lowest filling  -226045.87577  0.0       P -0.08,-0.09,-0.13,-0.07,-0.09,-0.13 Sm |m| 5.08 to 5.45 Po -0.08,+0.02,-0.08,-0.08,-0.08,-0.07,-0.01,-0.11
Our code's search              -226044.45771  0.0       P -0.08,-0.09,-0.01,-0.11,-0.08,-0.09 Sm |m| 3.04 to 5.50 Po -0.05,-0.19,-0.08,-0.05,-0.01,-0.06,-0.01,-0.12
U-ramping                      not converged            none

Unlike fillings after relaxation of the cell and atoms in r²SCAN+U+D4, polymorph S58. The spin orders are calculated on filling 2
state      atoms  volume (Å³ an atom)  space group  E (eV)         gap (eV)  moments (μB)
filling 1  26     32.138               P1           -226054.02085  0.0       P -0.09,-0.10,-0.15,-0.09,-0.10,-0.14 Sm |m| 5.07 to 5.87 Po -0.11,-0.10,-0.04,-0.11,-0.10,-0.12,-0.03,-0.15
filling 2  26     32.13                P1           -226054.04307  0.0       P -0.09,-0.10,-0.15,-0.09,-0.10,-0.14 Sm |m| 5.07 to 5.89 Po -0.11,-0.10,-0.04,-0.05,-0.10,-0.14,+0.02,-0.06

The primitive cell to which the supercells and wavevectors below refer, and its spins, polymorph S58
a =   4.2114   0.0011  -0.1617  (Å; length 4.214)
b =   0.0101   7.2826   0.0746  (Å; length 7.283)
c =  -0.9528   3.1412  27.3070  (Å; length 27.504)
element  fractional position   moment (μB)
Sm       0.2977 0.7072 0.4929  -5.88
Sm       0.4457 0.5788 0.7835  +5.65
Sm       0.0254 0.6696 0.9461  +5.08
Sm       0.6400 0.3893 0.1797  +5.07
Sm       0.3790 0.6444 0.6552  +5.19
Sm       0.2216 0.7888 0.3431  +5.80
Sm       0.9448 0.0802 0.7831  +5.70
Sm       0.5252 0.1694 0.9461  +5.08
Sm       0.1401 0.8958 0.1792  +5.08
Sm       0.8782 0.1374 0.6548  +5.21

Collinear spin orders in r²SCAN+U, polymorph S58, with the occupation matrices held (which in tests changed such energies by up to about a third): the lowest 14 of 57, each against parallel spins in its own supercell (rows of the matrix on the primitive cell)
supercell    spins                 above parallel (meV a primitive cell)  gap (eV)
100/011/002  uududdududuuddduuddd  -96.999                                0.00
100/010/001  uududdudud            -92.997                                0.00
100/010/001  uududduddd            -88.538                                0.00
100/010/001  uududuuddd            -87.670                                0.00
100/010/001  uuddduudud            -87.380                                0.00
100/010/001  uuddddudud            -86.855                                0.00
100/010/001  uuddduuddd            -86.258                                0.00
100/010/001  uduudddudu            -69.487                                0.00
100/010/001  uudduuudud            -63.650                                0.00
100/011/002  uuuudduddudduduuddud  -63.329                                0.00
100/010/001  uduuddduud            -62.455                                0.00
100/011/002  duuudududuudududddud  -60.607                                0.00
100/011/002  duududddduuduuduuuud  -59.305                                0.00
100/010/001  udududdudu            -58.749                                0.00

The order that is called the lowest from here on, polymorph S58
uududdududuuddduuddd in 100/011/002

Heisenberg fit, E = −Σ J s·s′ over pairs of unit spins within 7.0 Å, polymorph S58: 57 orders, rms energy 50.883 meV, rms miss of an order that is left out 13.126 meV
pair   distance (Å)  pairs a cell  J (meV)         error (meV)
Sm–Sm  3.49–3.49     2             -0.487          1.288
Sm–Sm  4.08–4.08     1             0.753           1.730
Sm–Sm  4.16–4.17     4             0.292           0.645
Sm–Sm  4.20–4.22     18            0.356           0.158
Sm–Sm  4.24–4.26     4             -0.505          0.627
Sm–Sm  4.42–4.42     1             -3.499          1.647
Sm–Sm  4.47–4.47     1             -1.328          1.639
Sm–Sm  5.04–5.06     6             -1.651          0.473
Sm–Sm  5.43–5.45     2             0.193           0.886
Sm–Sm  5.45–5.47     5             -1.915          0.706
Sm–Sm  5.47–5.49     4             -1.647          0.928
Sm–Sm  5.50–5.50     1             not determined
Sm–Sm  5.85–5.85     1             not determined
Sm–Sm  5.88–5.88     1             not determined
Sm–Sm  6.01–6.03     2             not determined
Sm–Sm  6.06–6.07     2             not determined
Sm–Sm  6.10–6.11     2             not determined
Sm–Sm  6.12–6.13     3             not determined
Sm–Sm  6.15–6.15     1             not determined
Sm–Sm  6.22–6.23     2             not determined
Sm–Sm  6.57–6.58     5             not determined
Sm–Sm  6.59–6.59     1             not determined
Sm–Sm  6.79–6.80     4             not determined
Sm–Sm  6.81–6.82     2             not determined

Classical Monte Carlo on the fitted couplings, without anisotropy, polymorph S58. Those that aren't determined keep the damped fit's own values. The order parameter m is the root of the spins' share in their strongest wavevector, and the other columns are the largest cell's. χ is from the net moment's mean square with nothing subtracted, so in a cell with a net moment it grows with the cell
T (K)  m, 640 spins  m, 1440 spins  m, 3200 spins  C (k_B a spin)  χ (μB/T a spin)  net moment / saturation  wavevector
7.35   0.874         0.873          0.872          1.02            26.5             0.097                    0 0 0
9.76   0.831         0.830          0.827          1.02            14.6             0.083                    0 0 0
12.1   0.784         0.785          0.783          1.17            8.48             0.070                    0 0 0
16     0.651         0.707          0.697          1.18            3.7              0.053                    0 0 0
20     0.601         0.608          0.631          1.10            2.05             0.044                    0 0 0
26.3   0.511         0.482          0.437          1.10            0.468            0.023                    0 0 0.5
34.9   0.381         0.343          0.309          1.29            0.228            0.018                    0 0 0
46.3   0.230         0.167          0.123          0.48            0.0927           0.013                    0 0.1 0
57.2   0.216         0.152          0.107          0.19            0.0761           0.013                    0 0.1 0.5

Peaks in that Monte Carlo, polymorph S58
spins  peak of m's variance (K)  maximum of smoothed C (K)  its height (k_B a spin)
640    22.88                     32.5                       1.20
1440   25.22                     34.9                       1.23
3200   23.0                      12.9                       1.30
peak of m's variance for 8 sets of couplings drawn from the fit's errors, each cooled through half as many temperatures, 640 spins (K): 9.57, 20.26, 19.37, 21.72, 21.43, 23.84, 11.31, 10.08
their standard deviation (K): 5.86
m at the lowest temperature (1.55 K), from the smallest cell to the largest: 0.973, 0.973, 0.973
the largest cell's strongest wavevector at the 43 temperatures below the peak: 0 0 0 at 43
its highest m there: 0.973

The lowest order after its own relaxation in r²SCAN+U+D4, polymorph S58. A supercell has its own k-mesh, so this energy doesn't compare with the primitive cell's
state         atoms  volume (Å³ an atom)  space group  E (eV)         gap (eV)  moments (μB)
lowest order  52     32.188               Cm           -452108.25212  0.0       Sm |m| 5.08 to 5.89

The calculations on polymorph S58 stopped here
The hybrid's relaxation didn't end.

Starting structure, polymorph S68, from a relaxation in r²SCAN+rVV10 that didn't meet its tolerances
atoms  volume (Å³ an atom)
52     31.194

Our DFT code, linear response in r²SCAN+U, polymorph S68, in a first state, with U in = Sm 4.0 eV, cell repeated 1×1×1
Crystal: 52 atoms, lattice volume = 1622.073 Å³
The response gave no U.

Our DFT code, linear response in r²SCAN+U, polymorph S68, in the lowest state of the search below, with U in = Sm 4.0 eV, cell repeated 1×1×1
Crystal: 52 atoms, lattice volume = 1622.073 Å³
The response gave no U.

U by element, polymorph S68. The U used comes from the state before the last search, as the mean over that element's sites, and the last column is how far it moves when recalculated in that search's lowest state
element  U used (eV)  from                           change (eV)
Sm       4.0          not calculated: a trial value  no usable value

Occupation-matrix control in r²SCAN+U, polymorph S68, Sm with 5 electrons: 10 of 10 starts converged (its two orbital bases give 37 distinct high-spin fillings), and the lowest 10 are listed.
  
start                                           above lowest (eV an ion)  gap (eV)  moments (μB)
↑ x3 y3 x(y2-z2) y(z2-x2) xyz, ↓ none           0.0000                    0.00      P |m| 0.02 to 0.15 Sm |m| 5.11 to 5.43 Po |m| 0.01 to 0.10
↑ z3 yz2 z(x2-y2) x(x2-3y2) y(3x2-y2), ↓ none   0.0053                    0.00      P |m| 0.08 to 0.15 Sm |m| 5.08 to 5.46
↑ x3 x(y2-z2) y(z2-x2) z(x2-y2) xyz, ↓ none     0.0060                    0.00      P |m| 0.09 to 0.15 Sm |m| 5.09 to 5.42 Po |m| 0.04 to 0.11
↑ xz2 yz2 z(x2-y2) xyz x(x2-3y2), ↓ none        0.0065                    0.00      P |m| 0.08 to 0.15 Sm |m| 5.08 to 5.42 Po |m| 0.04 to 0.10
↑ xz2 yz2 z(x2-y2) xyz y(3x2-y2), ↓ none        0.0069                    0.00      P |m| 0.08 to 0.15 Sm |m| 5.08 to 5.42 Po |m| 0.04 to 0.10
↑ xz2 z(x2-y2) xyz x(x2-3y2) y(3x2-y2), ↓ none  0.0074                    0.00      P |m| 0.08 to 0.15 Sm |m| 5.08 to 5.43
↑ z3 xz2 z(x2-y2) xyz y(3x2-y2), ↓ none         0.0730                    0.00      P |m| 0.04 to 0.15 Sm |m| 3.01 to 5.43 Po |m| 0.05 to 0.11
↑ x3 y3 z3 z(x2-y2) xyz, ↓ none                 0.0777                    0.00      P |m| 0.05 to 0.10 Sm |m| 3.08 to 5.48 Po |m| 0.02 to 0.12
↑ y3 x(y2-z2) y(z2-x2) z(x2-y2) xyz, ↓ none     0.1263                    0.00      Sm |m| 1.46 to 5.46 Po |m| 0.02 to 0.12
↑ z3 x(y2-z2) y(z2-x2) z(x2-y2) xyz, ↓ none     0.1513                    0.00      P |m| 0.07 to 0.13 Sm |m| 3.04 to 5.48 Po |m| 0.04 to 0.11

The routes to the ground state at that U, polymorph S68. Each is named for its start, which the run is free to leave. The fillings tried have the nominal charge's count of electrons, or one within an electron of it. Where none of them beat the state that the search began with, an element's lowest filling is that state's
route                          E (eV)         gap (eV)  moments (μB)
lowest of all                  -452092.50905  0.0       P |m| 0.03 to 0.15 Sm |m| 5.11 to 5.47 Po |m| 0.00 to 0.11
each element's lowest filling  -452092.36495  0.0       P |m| 0.08 to 0.14 Sm |m| 5.08 to 5.43
Our code's search              -452092.50905  0.0       P |m| 0.03 to 0.15 Sm |m| 5.11 to 5.47 Po |m| 0.00 to 0.11
U-ramping                      not converged            none

Unlike fillings after relaxation of the cell and atoms in r²SCAN+U+D4, polymorph S68. The spin orders are calculated on filling 1
state      atoms  volume (Å³ an atom)  space group  E (eV)         gap (eV)  moments (μB)
filling 1  52     32.405               P1           -452108.57425  0.0       P |m| 0.09 to 0.16 Sm |m| 5.08 to 5.89 Po |m| 0.03 to 0.14
filling 2  52     32.353               P1           -452108.32782  0.0       P |m| 0.08 to 0.16 Sm |m| 5.09 to 5.93 Po |m| 0.01 to 0.13

The primitive cell to which the supercells and wavevectors below refer, and its spins, polymorph S68
a =   7.3071   0.0173  -0.0224  (Å; length 7.307)
b =  -0.0275   8.4731   0.3379  (Å; length 8.480)
c =  -2.4194   0.9407  27.2614  (Å; length 27.385)
element  fractional position   moment (μB)
Sm       0.2623 0.8558 0.4983  +5.80
Sm       0.3875 0.7807 0.7871  +5.57
Sm       0.6121 0.9913 0.9492  +5.10
Sm       0.5282 0.6830 0.1826  +5.09
Sm       0.3476 0.8099 0.6592  +5.30
Sm       0.1145 0.9119 0.3438  +5.76
Sm       0.8877 0.0313 0.7865  +5.58
Sm       0.1121 0.7414 0.9495  +5.10
Sm       0.0306 0.9336 0.1835  +5.11
Sm       0.8371 0.0610 0.6584  +5.33
Sm       0.2686 0.3451 0.4962  +5.85
Sm       0.3869 0.2801 0.7873  +5.63
Sm       0.6119 0.4910 0.9493  +5.11
Sm       0.5267 0.1867 0.1822  +5.08
Sm       0.3477 0.3127 0.6595  +5.31
Sm       0.7270 0.3764 0.3474  +5.89
Sm       0.8866 0.5312 0.7862  +5.56
Sm       0.1122 0.2414 0.9496  +5.09
Sm       0.0269 0.4360 0.1822  +5.09
Sm       0.8418 0.5609 0.6578  +5.35

Collinear spin orders in r²SCAN+U, polymorph S68, with the occupation matrices held (which in tests changed such energies by up to about a third): the lowest 14 of 30, each against parallel spins in its own supercell (rows of the matrix on the primitive cell)
supercell    spins                 above parallel (meV a primitive cell)  gap (eV)
100/010/001  uuddduuudduududdudud  -154.662                               0.00
100/010/001  uuddduuuuduuddddudud  -151.202                               0.00
100/010/001  uudddduuuduududdudud  -151.137                               0.00
100/010/001  uuduuuuduuuududdudud  -145.328                               0.00
100/010/001  dduduudududduuuddudu  -144.155                               0.00
100/010/001  duddduuudduududdudud  -143.203                               0.00
100/010/001  uddduduudddddddduuuu  -139.581                               0.00
100/010/001  dddduddduuddduudduuu  -137.600                               0.00
100/010/001  uuuuddddduuuuuuudddd  -135.208                               0.00
100/010/001  uduuuduudddududddddu  -134.054                               0.00
100/010/001  dddddududduduudududd  -131.305                               0.00
100/010/001  dddddduuduuddudduuuu  -128.218                               0.00
100/010/001  dduduuuddduuuuduuuud  -118.990                               0.00
100/010/001  duduudududduuduuddud  -112.109                               0.00

The order that is called the lowest from here on, polymorph S68
uuddduuudduududdudud in 100/010/001

Orders of polymorph S68 that are left out of that ranking and of the fit
supercell    spins                 above parallel (meV a primitive cell)  why
100/010/001  duuddduudddduddududd  -29.140                                It lies far off the others' fit, as when an f shell's orbitals turn.

Heisenberg fit, E = −Σ J s·s′ over pairs of unit spins within 7.0 Å, polymorph S68: 30 orders, rms energy 114.378 meV, rms miss of an order that is left out 18.366 meV
pair   distance (Å)  pairs a cell  J (meV)         error (meV)
Sm–Sm  3.48–3.49     4             -1.779          0.674
Sm–Sm  4.15–4.34     51            -0.444          0.086
Sm–Sm  4.37–4.44     3             0.683           0.840
Sm–Sm  4.87–5.06     11            -0.090          0.458
Sm–Sm  5.07–5.19     5             -0.658          0.701
Sm–Sm  5.35–5.52     27            -0.939          0.158
Sm–Sm  5.80–5.97     5             2.686           0.717
Sm–Sm  6.01–6.20     15            -1.215          0.314
Sm–Sm  6.28–6.37     2             not determined
Sm–Sm  6.51–6.60     14            -2.012          0.285
Sm–Sm  6.78–6.96     16            -0.926          0.293

Classical Monte Carlo on the fitted couplings, without anisotropy, polymorph S68. Those that aren't determined keep the damped fit's own values. The order parameter m is the root of the spins' share in their strongest wavevector, and the other columns are the largest cell's. χ is from the net moment's mean square with nothing subtracted, so in a cell with a net moment it grows with the cell
T (K)  m, 640 spins  m, 1440 spins  m, 3200 spins  C (k_B a spin)  χ (μB/T a spin)  net moment / saturation  wavevector
5.2    0.641         0.679          0.671          1.23            0.512            0.011                    0 0 0.5
6.9    0.655         0.657          0.651          1.09            0.393            0.011                    0 0 0.5
9.16   0.623         0.627          0.620          1.21            0.278            0.010                    0 0 0.5
11.3   0.512         0.583          0.589          1.49            0.178            0.009                    0 0 0.5
15     0.468         0.453          0.463          1.56            0.177            0.011                    0 0 0.5
19.9   0.318         0.233          0.179          1.15            0.137            0.011                    0.1 0 0
24.6   0.285         0.202          0.142          0.64            0.1              0.010                    0.1 0 0.5
32.7   0.280         0.195          0.134          0.28            0.0933           0.011                    0.1 0 0.5

Peaks in that Monte Carlo, polymorph S68
spins  peak of m's variance (K)  maximum of smoothed C (K)  its height (k_B a spin)
640    10.25                     12.2                       1.41
1440   16.16                     16.1                       1.51
3200   17.29                     15                         1.39
peak of m's variance for 8 sets of couplings drawn from the fit's errors, each cooled through half as many temperatures, 640 spins (K): 22.68, 13.68, 17.95, 16.89, 9.36, 11.18, 22.18, 13.68
their standard deviation (K): 4.86
m at the lowest temperature (1.35 K), from the smallest cell to the largest: 0.656, 0.680, 0.706
the largest cell's strongest wavevector at the 39 temperatures below the peak: 0 0 0.5 at 39
its highest m there: 0.709

The lowest order after its own relaxation in r²SCAN+U+D4, polymorph S68
state         atoms  volume (Å³ an atom)  space group  E (eV)         gap (eV)  moments (μB)
lowest order  52     32.373               P1           -452108.77305  0.0       Sm |m| 5.10 to 5.90

The calculations on polymorph S68 stopped here
The hybrid's relaxation didn't end.

Starting structure, polymorph S90, from a relaxation in r²SCAN+rVV10 that didn't meet its tolerances
atoms  volume (Å³ an atom)
52     31.231

Our DFT code, linear response in r²SCAN+U, polymorph S90, in a first state, with U in = Sm 4.0 eV, cell repeated 1×1×1
Crystal: 52 atoms, lattice volume = 1623.995 Å³
The response gave no U.

Our DFT code, linear response in r²SCAN+U, polymorph S90, in the lowest state of the search below, with U in = Sm 4.0 eV, cell repeated 1×1×1
Crystal: 52 atoms, lattice volume = 1623.995 Å³
The response gave no U.

U by element, polymorph S90. The U used comes from the state before the last search, as the mean over that element's sites, and the last column is how far it moves when recalculated in that search's lowest state
element  U used (eV)  from                           change (eV)
Sm       4.0          not calculated: a trial value  no usable value

Occupation-matrix control in r²SCAN+U, polymorph S90, Sm with 5 electrons: 36 of 37 starts converged (its two orbital bases give 37 distinct high-spin fillings), and the lowest 10 are listed.
  
start                                           above lowest (eV an ion)  gap (eV)  moments (μB)
↑ yz2 z(x2-y2) xyz x(x2-3y2) y(3x2-y2), ↓ none  0.0000                    0.00      P |m| 0.05 to 0.15 Sm |m| 5.09 to 5.51 Po |m| 0.00 to 0.14
↑ x3 y3 z3 y(z2-x2) xyz, ↓ none                 0.0000                    0.00      P |m| 0.07 to 0.14 Sm |m| 5.09 to 5.51 Po |m| 0.00 to 0.15
↑ x3 y3 y(z2-x2) z(x2-y2) xyz, ↓ none           0.0003                    0.00      P |m| 0.07 to 0.14 Sm |m| 5.08 to 5.51 Po |m| 0.02 to 0.15
↑ x3 y3 z3 y(z2-x2) z(x2-y2), ↓ none            0.0004                    0.00      P |m| 0.07 to 0.15 Sm |m| 5.08 to 5.51 Po |m| 0.01 to 0.15
↑ x3 x(y2-z2) y(z2-x2) z(x2-y2) xyz, ↓ none     0.0006                    0.00      P |m| 0.07 to 0.15 Sm |m| 5.09 to 5.50 Po |m| 0.02 to 0.15
↑ z3 yz2 xyz x(x2-3y2) y(3x2-y2), ↓ none        0.0010                    0.00      P |m| 0.08 to 0.14 Sm |m| 5.09 to 5.51 Po |m| 0.01 to 0.20
↑ x3 y3 z3 z(x2-y2) xyz, ↓ none                 0.0010                    0.00      P |m| 0.08 to 0.14 Sm |m| 5.09 to 5.51 Po |m| 0.01 to 0.15
↑ x3 y3 x(y2-z2) z(x2-y2) xyz, ↓ none           0.0011                    0.00      P |m| 0.07 to 0.14 Sm |m| 5.09 to 5.51 Po |m| 0.02 to 0.15
↑ z3 xz2 yz2 z(x2-y2) x(x2-3y2), ↓ none         0.0012                    0.00      P |m| 0.07 to 0.15 Sm |m| 5.09 to 5.51 Po |m| 0.00 to 0.16
↑ x3 y3 z3 x(y2-z2) y(z2-x2), ↓ none            0.0013                    0.00      P |m| 0.05 to 0.16 Sm |m| 5.08 to 5.51 Po |m| 0.01 to 0.15

The routes to the ground state at that U, polymorph S90. Each is named for its start, which the run is free to leave. The fillings tried have the nominal charge's count of electrons, or one within an electron of it. Where none of them beat the state that the search began with, an element's lowest filling is that state's
route                          E (eV)         gap (eV)  moments (μB)
lowest of all                  -452092.40958  0.0       P |m| 0.05 to 0.15 Sm |m| 5.09 to 5.51 Po |m| 0.00 to 0.14
each element's lowest filling  -452092.38233  0.0       P |m| 0.07 to 0.14 Sm |m| 5.09 to 5.51 Po |m| 0.00 to 0.14
Our code's search              -452090.14909  0.0       P |m| 0.03 to 0.14 Sm |m| 1.00 to 5.51 Po |m| 0.01 to 0.15
U-ramping                      not converged            none

Unlike fillings after relaxation of the cell and atoms in r²SCAN+U+D4, polymorph S90. The spin orders are calculated on filling 2
state      atoms  volume (Å³ an atom)  space group  E (eV)         gap (eV)  moments (μB)
filling 1  52     32.066               P1           -452107.35686  0.0       P |m| 0.07 to 0.16 Sm |m| 3.00 to 5.73 Po |m| 0.07 to 0.12
filling 2  52     33.189               P1           -452107.88224  0.0       P |m| 0.08 to 0.17 Sm |m| 5.09 to 5.88 Po |m| 0.02 to 0.12

The primitive cell to which the supercells and wavevectors below refer, and its spins, polymorph S90
a =   4.2779   0.0025  -0.0039  (Å; length 4.278)
b =  -0.0198  14.6614  -0.4808  (Å; length 14.669)
c =  -0.0491  -5.6578  27.7020  (Å; length 28.274)
element  fractional position   moment (μB)
Sm       0.5048 0.4629 0.4970  +5.86
Sm       0.5118 0.3514 0.2157  +5.56
Sm       0.0097 0.1943 0.0556  +5.09
Sm       0.5048 0.6738 0.8231  +5.11
Sm       0.5080 0.4064 0.3421  +5.36
Sm       0.0034 0.3375 0.6701  +5.75
Sm       0.0106 0.6013 0.2167  +5.60
Sm       0.5099 0.4454 0.0557  +5.09
Sm       0.0059 0.4219 0.8256  +5.11
Sm       0.0088 0.6597 0.3434  +5.42
Sm       0.0089 0.9050 0.4978  +5.88
Sm       0.5119 0.8512 0.2168  +5.54
Sm       0.0105 0.6943 0.0558  +5.10
Sm       0.5054 0.1765 0.8302  +5.09
Sm       0.5137 0.9106 0.3443  +5.33
Sm       0.0080 0.8744 0.6690  +5.87
Sm       0.0137 0.1007 0.2143  +5.60
Sm       0.5091 0.9436 0.0559  +5.10
Sm       0.0070 0.9226 0.8272  +5.09
Sm       0.0118 0.1570 0.3398  +5.25

Collinear spin orders in r²SCAN+U, polymorph S90, with the occupation matrices held (which in tests changed such energies by up to about a third): the lowest 14 of 37, each against parallel spins in its own supercell (rows of the matrix on the primitive cell)
supercell    spins                 above parallel (meV a primitive cell)  gap (eV)
100/010/001  dduduudududduduuduuu  -201.755                               0.00
100/010/001  dduduudududduuuududu  -200.008                               0.00
100/010/001  dduuuudududduduududu  -196.818                               0.00
100/010/001  dduduudududduduududu  -196.785                               0.00
100/010/001  dduduuduuudduduududu  -194.652                               0.00
100/010/001  dduduudududduuuddudu  -186.599                               0.00
100/010/001  dduuuuduuudduduududu  -185.992                               0.00
100/010/001  dudddudduuuuudduuuud  -159.537                               0.00
100/010/001  uuddduuuddduuuduuddu  -151.496                               0.00
100/010/001  dduuduudududdduududu  -151.375                               0.00
100/010/001  ddduududuududddduuud  -149.192                               0.00
100/010/001  ddduuuduuddduddududu  -148.778                               0.00
100/010/001  dduuuddududdududdudd  -147.569                               0.00
100/010/001  duudduddduduuududduu  -141.459                               0.00

The order that is called the lowest from here on, polymorph S90
dduduudududduduuduuu in 100/010/001




The lowest order after its own relaxation in r²SCAN+U+D4, polymorph S90
state         atoms  volume (Å³ an atom)  space group  E (eV)         gap (eV)  moments (μB)
lowest order  52     33.192               P1           -452108.07149  0.0       Sm |m| 5.11 to 5.90

The calculations on polymorph S90 stopped here
The hybrid's relaxation didn't end.
